# Searches of neighbouring compositions: KRbNb3TlO9

DFT here is VASP in r²SCAN+rVV10. “The potential” is a learned interatomic potential.

NbTlO3, as DFT relaxed it:
P1; a 7.520, b 7.528, c 10.685, α 90.3, β 90.0, γ 90.1
Nb 0.871 0.389 0.245
Nb 0.371 0.362 0.254
Nb 0.617 0.613 0.505
Nb 0.647 0.115 0.496
Nb 0.391 0.897 0.750
Nb 0.891 0.853 0.750
Nb 0.116 0.137 0.995
Nb 0.148 0.635 0.003
Tl 0.880 0.883 0.243
Tl 0.374 0.866 0.259
Tl 0.132 0.127 0.499
Tl 0.610 0.081 0.027
Tl 0.263 0.421 0.722
Tl 0.760 0.324 0.778
Tl 0.633 0.623 0.000
Tl 0.111 0.664 0.475
O 0.631 0.371 0.184
O 0.633 0.874 0.440
O 0.133 0.876 0.058
O 0.131 0.378 0.313
O 0.314 0.191 0.125
O 0.447 0.190 0.375
O 0.947 0.560 0.124
O 0.814 0.559 0.373
O 0.948 0.190 0.124
O 0.817 0.187 0.373
O 0.317 0.563 0.126
O 0.448 0.560 0.374
O 0.134 0.874 0.691
O 0.129 0.376 0.936
O 0.629 0.374 0.563
O 0.634 0.876 0.807
O 0.824 0.686 0.621
O 0.946 0.686 0.874
O 0.446 0.064 0.625
O 0.325 0.065 0.877
O 0.446 0.691 0.625
O 0.318 0.681 0.871
O 0.818 0.070 0.628
O 0.946 0.059 0.874
Nb has 6 O at 1.88–2.16 Å; Tl has 3 or 6 O at 2.52–3.02 Å (and the next at 3.19).

The relaxation of NbTlO3 on the coarser k-mesh, printed by the script:
step   energy/eV  volume/Å³  force/(eV/Å)  pressure/GPa  cycles
   1  -861.13869    599.902        0.2348          1.68      11
   2  -861.18692    604.966        0.0754         0.098      15
   3  -861.18785     605.45        0.0349        -0.132      13
   4  -861.19048    604.858        0.0195        -0.093      13

VASP's OSZICAR for NbTlO3, on the final 3×3×2 k-mesh:
       N       E                     dE             d eps       ncg     rms          rms(c)
DAV:   1    -0.864696311159E+03   -0.86470E+03   -0.24413E+01  7064   0.186E+01    0.340E+01
DAV:   2    -0.861261173217E+03    0.34351E+01   -0.14055E+01  7248   0.197E+01    0.709E+00
DAV:   3    -0.861305592168E+03   -0.44419E-01   -0.15700E+00  7346   0.599E+00    0.111E+01
DAV:   4    -0.861307542613E+03   -0.19504E-02   -0.12742E-01  8376   0.145E+00    0.658E+00
DAV:   5    -0.861306311140E+03    0.12315E-02   -0.25461E-02  8270   0.591E-01    0.191E+00
DAV:   6    -0.861306203912E+03    0.10723E-03   -0.22801E-03  6728   0.328E-01    0.573E-01
DAV:   7    -0.861306368146E+03   -0.16423E-03   -0.11332E-03  7196   0.171E-01    0.372E-01
DAV:   8    -0.861306349930E+03    0.18217E-04   -0.20948E-04  7960   0.852E-02    0.490E-01
DAV:   9    -0.861306331169E+03    0.18760E-04   -0.17094E-05  3744   0.287E-02    0.348E-01
DAV:  10    -0.861306306839E+03    0.24330E-04   -0.22059E-05  3800   0.306E-02    0.315E-02
DAV:  11    -0.861306306106E+03    0.73363E-06   -0.17266E-05  3432   0.237E-02
   1 F= -.86130631E+03 E0= -.86130631E+03  d E =-.317326E-14

RbNb4Tl3O12, as DFT relaxed it:
C2/c; a 18.227, b 8.126, c 9.564, α 90.0, β 115.0, γ 90.0
Rb 4e 0.000 0.027 0.750
Nb 8f 0.236 0.951 0.986
Nb 8f 0.346 0.766 0.834
Tl 4e 0.000 0.553 0.750
Tl 8f 0.379 0.751 0.411
O 8f 0.057 0.329 0.657
O 8f 0.274 0.768 0.146
O 8f 0.370 0.383 0.503
O 8f 0.164 0.539 0.043
O 8f 0.268 0.883 0.636
O 8f 0.170 0.073 0.805
Rb has 6 O at 2.80–2.94 Å; Nb has 5 or 6 O at 1.80–2.14 Å (and the next at 2.29); Tl has 2 or 3 O at 2.44–2.75 Å (and the next at 3.11).

The relaxation of RbNb4Tl3O12 on the coarser k-mesh, printed by the script:
step   energy/eV  volume/Å³  force/(eV/Å)  pressure/GPa  cycles
   1  -791.84249    639.658        0.2913         1.294      12
   2  -791.81817    652.525        0.2668         0.346      12
   3  -791.87802    642.443        0.0614        -0.008      18
   4  -791.87797    642.239        0.0723        -0.126      23
   5  -791.88451    641.775        0.0078         0.065      15

VASP's OSZICAR for RbNb4Tl3O12, on the final 3×3×3 k-mesh:
       N       E                     dE             d eps       ncg     rms          rms(c)
DAV:   1    -0.793795996675E+03   -0.79380E+03   -0.18726E+01  6880   0.183E+01    0.399E+01
DAV:   2    -0.791856955893E+03    0.19390E+01   -0.77566E+00  7272   0.168E+01    0.162E+01
DAV:   3    -0.791894327675E+03   -0.37372E-01   -0.11497E+00  8010   0.551E+00    0.802E+00
DAV:   4    -0.791884824982E+03    0.95027E-02   -0.12298E-01  7616   0.270E+00    0.398E+00
DAV:   5    -0.791884499219E+03    0.32576E-03   -0.41736E-02  8540   0.105E+00    0.227E+00
DAV:   6    -0.791887653971E+03   -0.31548E-02   -0.23118E-02  8352   0.943E-01    0.151E+00
DAV:   7    -0.791884425211E+03    0.32288E-02   -0.83121E-03  7728   0.669E-01    0.434E-01
DAV:   8    -0.791884568570E+03   -0.14336E-03   -0.27949E-03  8752   0.194E-01    0.311E-01
DAV:   9    -0.791884519442E+03    0.49128E-04   -0.30613E-04  8032   0.111E-01    0.154E-01
DAV:  10    -0.791884517116E+03    0.23261E-05   -0.68604E-05  5432   0.350E-02
   1 F= -.79188452E+03 E0= -.79188452E+03  d E =-.247685E-48

K2RbNb3O9, as DFT relaxed it:
Cm; a 5.680, b 5.671, c 12.191, α 90.0, β 90.2, γ 90.0
K 2a 0.485 0.500 0.669
K 2a 0.485 0.500 0.338
Rb 2a 0.483 0.500 0.005
Nb 2a 0.996 0.500 0.829
Nb 2a 0.996 0.500 0.499
Nb 2a 0.997 0.500 0.168
O 2a 0.972 0.500 0.677
O 4b 0.219 0.749 0.840
O 2a 0.973 0.500 0.346
O 4b 0.220 0.750 0.511
O 2a 0.976 0.500 0.013
O 4b 0.220 0.749 0.181
K has 12 O at 2.74–2.95 Å; Rb has 12 O at 2.80–2.98 Å; Nb has 5 or 6 O at 1.86–2.18 Å (and the next at 2.25), not counting longer bonds.

The relaxation of K2RbNb3O9 on the coarser k-mesh, printed by the script:
step   energy/eV  volume/Å³  force/(eV/Å)  pressure/GPa  cycles
   1  -204.05141    195.818        0.3336         1.535       9
   2  -204.06716     196.55        0.0728         0.113      19
   3  -204.06874    196.431        0.0293        -0.037      19
   4  -204.06947    196.313        0.0308        -0.001      18
   5  -204.06961    196.346        0.0094         0.012      18

VASP's OSZICAR for K2RbNb3O9, on the final 6×6×2 k-mesh:
       N       E                     dE             d eps       ncg     rms          rms(c)
DAV:   1    -0.204102827450E+03   -0.20410E+03   -0.34180E+00  5744   0.150E+01    0.236E+01
DAV:   2    -0.204070310152E+03    0.32517E-01   -0.20102E-01  7312   0.468E+00    0.122E+01
DAV:   3    -0.204069924997E+03    0.38515E-03   -0.54763E-02  7400   0.182E+00    0.413E+00
DAV:   4    -0.204069971337E+03   -0.46340E-04   -0.10809E-02  7616   0.862E-01    0.187E+00
DAV:   5    -0.204069995178E+03   -0.23841E-04   -0.15953E-03  7504   0.272E-01    0.177E+00
DAV:   6    -0.204069791424E+03    0.20375E-03   -0.15950E-03  6720   0.380E-01    0.665E-01
DAV:   7    -0.204069807301E+03   -0.15877E-04   -0.40472E-04  7120   0.168E-01    0.245E-01
DAV:   8    -0.204069805373E+03    0.19278E-05   -0.43108E-05  6640   0.422E-02
   1 F= -.20406981E+03 E0= -.20406981E+03  d E =-.208529E-54

RbNb2TlO6, as DFT relaxed it:
P-1; a 6.276, b 6.557, c 8.108, α 78.2, β 88.1, γ 82.4
Rb 2i 0.343 0.804 0.253
Nb 2i 0.180 0.304 0.982
Nb 2i 0.257 0.783 0.801
Tl 2i 0.234 0.276 0.447
O 2i 0.870 0.389 0.946
O 2i 0.543 0.744 0.900
O 2i 0.784 0.939 0.108
O 2i 0.684 0.103 0.416
O 2i 0.061 0.176 0.213
O 2i 0.277 0.489 0.779
Rb has 8 O at 2.73–3.16 Å (and the next at 3.54); Nb has 5 or 6 O at 1.81–2.19 Å (and the next at 2.30); Tl has 3 O at 2.45–2.92 Å (and the next at 3.12).

The relaxation of RbNb2TlO6 on the coarser k-mesh, printed by the script:
step   energy/eV  volume/Å³  force/(eV/Å)  pressure/GPa  cycles
   1  -361.05569    321.142        0.2793         1.309      15
   2  -361.05152      327.6         0.275         0.078      15
   3  -361.07497    323.691        0.0667         0.061      20
   4  -361.07464    323.882        0.0227        -0.048      18
   5  -361.07596    323.695        0.0118        -0.002      18

VASP's OSZICAR for RbNb2TlO6, on the final 4×4×3 k-mesh:
       N       E                     dE             d eps       ncg     rms          rms(c)
DAV:   1    -0.361280135700E+03   -0.36128E+03   -0.48591E+00  8113   0.151E+01    0.272E+01
DAV:   2    -0.361071441654E+03    0.20869E+00   -0.76901E-01  9832   0.947E+00    0.148E+01
DAV:   3    -0.361075787139E+03   -0.43455E-02   -0.15341E-01 10018   0.287E+00    0.295E+00
DAV:   4    -0.361076383125E+03   -0.59599E-03   -0.22352E-02 11056   0.917E-01    0.496E+00
DAV:   5    -0.361076851665E+03   -0.46854E-03   -0.38757E-03 10168   0.350E-01    0.597E+00
DAV:   6    -0.361077229528E+03   -0.37786E-03   -0.30228E-03 10680   0.445E-01    0.237E+00
DAV:   7    -0.361076942272E+03    0.28726E-03   -0.20057E-03  9992   0.330E-01    0.496E-01
DAV:   8    -0.361076909403E+03    0.32869E-04   -0.35271E-04  9840   0.107E-01    0.324E-01
DAV:   9    -0.361076895645E+03    0.13759E-04   -0.73544E-05  8480   0.622E-02    0.394E-01
DAV:  10    -0.361076872584E+03    0.23061E-04   -0.10127E-04  9144   0.861E-02    0.720E-02
DAV:  11    -0.361076873977E+03   -0.13939E-05   -0.13259E-05  4752   0.271E-02
   1 F= -.36107687E+03 E0= -.36107687E+03  d E =-.125582E-29

Nb4Tl2O11, as DFT relaxed it:
Cc; a 11.254, b 6.196, c 12.937, α 90.0, β 106.8, γ 90.0
Nb 4a 0.822 0.582 0.249
Nb 4a 0.678 0.082 0.250
Nb 4a 0.002 0.134 0.254
Nb 4a 0.755 0.248 0.002
Tl 4a 0.926 0.250 0.518
Tl 4a 0.076 0.251 0.983
O 4a 0.761 0.505 0.096
O 4a 0.738 0.003 0.403
O 4a 0.824 0.592 0.401
O 4a 0.674 0.093 0.098
O 4a 0.914 0.161 0.094
O 4a 0.084 0.159 0.404
O 4a 0.886 0.868 0.252
O 4a 0.113 0.867 0.247
O 4a 0.843 0.253 0.280
O 4a 0.657 0.752 0.220
O 4a 0.000 0.489 0.250
Nb has 6 or 7 O at 1.90–2.20 Å; Tl has 7 or 8 O at 2.64–3.19 Å (and the next at 3.21).

The relaxation of Nb4Tl2O11 on the coarser k-mesh, printed by the script:
step   energy/eV  volume/Å³  force/(eV/Å)  pressure/GPa  cycles
   1  -633.65979    434.902        0.2104         -0.99      10
   2  -633.69307    432.399        0.0791        -0.028      15
   3  -633.69603    431.748         0.044         0.051      13
   4  -633.69654     431.79        0.0231         0.046      15

VASP's OSZICAR for Nb4Tl2O11, on the final 4×4×2 k-mesh:
       N       E                     dE             d eps       ncg     rms          rms(c)
DAV:   1    -0.635440839969E+03   -0.63544E+03   -0.15482E+01  8604   0.175E+01    0.347E+01
DAV:   2    -0.633703776869E+03    0.17371E+01   -0.64854E+00  8144   0.164E+01    0.135E+01
DAV:   3    -0.633735204869E+03   -0.31428E-01   -0.10009E+00  9496   0.591E+00    0.667E+00
DAV:   4    -0.633723438676E+03    0.11766E-01   -0.88392E-02  9272   0.204E+00    0.397E+00
DAV:   5    -0.633723952762E+03   -0.51409E-03   -0.23773E-02  9588   0.832E-01    0.563E-01
DAV:   6    -0.633723997945E+03   -0.45183E-04   -0.28044E-03  8976   0.318E-01    0.308E-01
DAV:   7    -0.633724051360E+03   -0.53415E-04   -0.67469E-04  8960   0.155E-01    0.274E-01
DAV:   8    -0.633724001235E+03    0.50125E-04   -0.17239E-04  9032   0.882E-02    0.341E-01
DAV:   9    -0.633723993642E+03    0.75929E-05   -0.19153E-05  4616   0.318E-02
   1 F= -.63372399E+03 E0= -.63372399E+03  d E =-.235715E-43

Rb3Nb5O14, as DFT relaxed it:
P31m; a 9.713, b 9.713, c 4.023, α 90.0, β 90.0, γ 120.0
Rb 3c 0.000 0.383 0.900
Nb 3c 0.778 0.000 0.380
Nb 2b 0.333 0.667 0.392
O 6d 0.170 0.715 0.437
O 3c 0.000 0.166 0.426
O 3c 0.769 0.000 0.931
O 2b 0.333 0.667 0.931
Rb has 12 O at 2.84–3.36 Å (and the next at 3.53); Nb has 5 O at 1.81–2.17 Å (and the next at 2.22), not counting longer bonds.

The relaxation of Rb3Nb5O14 on the coarser k-mesh, printed by the script:
step   energy/eV  volume/Å³  force/(eV/Å)  pressure/GPa  cycles
   1  -318.47956    406.625        0.1298        -0.456      12
   2  -318.53815    398.904        0.1771         0.106      14
   3  -318.60021    393.657        0.2137         0.343      12
   4  -318.66145    388.712        0.2784         0.493      12
   5  -318.71866    384.086        0.3346         0.581      12
   6  -318.77697    379.349        0.4074         0.697      12
   7   -318.8355    374.738        0.4924         0.814      14
   8  -318.89633    370.055        0.6127         0.977      12
   9  -318.95679    365.455        0.7735         1.141      14
  10  -319.01697    360.779        0.9816         1.372      12
  11   -319.0766    356.171        1.2375         1.667      14
  12   -319.1357    351.757        1.5365         1.983      15
  13  -319.18786    347.701        1.8608         2.253      14
  14  -319.23433    343.982        2.1738          2.49      15
  15   -319.2888    342.205        2.3514         2.031      15
  16  -319.35508     341.49        2.1756         1.144      13
  17  -319.49504     341.98        1.6633         0.215      33
  18  -319.68809    336.246        1.3466         0.312      15
  19  -319.91237    333.842        0.4441         -1.26       5
  20   -319.9574    328.766        0.2761        -0.061      21
  21   -319.9748    330.303         0.177        -0.502      14
  22  -319.97695    329.657        0.1462        -0.129      15
  23  -319.98142    329.526        0.0858         0.017      16
  24  -319.98256    329.463        0.0688        -0.031      18
  25  -319.98266    329.517        0.0641         -0.05      16
  26  -319.98303    329.427        0.0415         0.005      33
  27  -320.11276    329.427        0.1235        -0.045      10
  28  -320.11727    328.627        0.0454        -0.026      33
  29  -320.12002    328.712        0.0391         0.028      16

VASP's OSZICAR for Rb3Nb5O14, on the final 6×3×3 k-mesh:
       N       E                     dE             d eps       ncg     rms          rms(c)
DAV:   1    -0.322653712347E+03   -0.32265E+03   -0.13332E+01  5064   0.187E+01    0.345E+01
DAV:   2    -0.320177775872E+03    0.24759E+01   -0.94486E+00  5480   0.215E+01    0.818E+00
DAV:   3    -0.320125297968E+03    0.52478E-01   -0.84617E-01  4720   0.564E+00    0.752E+00
DAV:   4    -0.320128082426E+03   -0.27845E-02   -0.15213E-01  5272   0.239E+00    0.682E+00
DAV:   5    -0.320119395745E+03    0.86867E-02   -0.51353E-02  5016   0.149E+00    0.835E-01
DAV:   6    -0.320120242422E+03   -0.84668E-03   -0.84695E-03  5520   0.424E-01    0.116E+00
DAV:   7    -0.320120069186E+03    0.17324E-03   -0.11785E-03  5328   0.228E-01    0.116E+00
DAV:   8    -0.320120083764E+03   -0.14578E-04   -0.14779E-04  5104   0.520E-02    0.128E+00
DAV:   9    -0.320120115935E+03   -0.32171E-04   -0.42711E-04  5032   0.166E-01    0.951E-01
DAV:  10    -0.320120039458E+03    0.76477E-04   -0.15912E-04  4864   0.861E-02    0.732E-01
DAV:  11    -0.320120028931E+03    0.10527E-04   -0.41892E-05  3944   0.440E-02    0.436E-01
DAV:  12    -0.320120028579E+03    0.35189E-06   -0.47801E-06  2152   0.169E-02
   1 F= -.32012003E+03 E0= -.32012003E+03  d E =-.150450E-19

Rb3NbO4, as DFT relaxed it:
Pnma; a 8.272, b 8.972, c 9.072, α 90.0, β 90.0, γ 90.0
Rb 4c 0.677 0.250 0.484
Rb 8d 0.540 0.976 0.233
Nb 4c 0.720 0.250 0.990
O 8d 0.825 0.422 0.049
O 4c 0.713 0.250 0.785
O 4c 0.510 0.250 0.063
Rb has 4 or 6 O at 2.75–3.12 Å (and the next at 3.31); Nb has 4 O at 1.85–1.86 Å.

The relaxation of Rb3NbO4 on the coarser k-mesh, printed by the script:
step   energy/eV  volume/Å³  force/(eV/Å)  pressure/GPa  cycles
   1   -462.9313    693.699        0.0375        -0.572      10
   2  -462.96757    679.895         0.038        -0.008      17
   3  -462.99453    675.051        0.0374         0.043      17
   4  -463.00318    673.282        0.0278         0.043      16

VASP's OSZICAR for Rb3NbO4, on the final 3×3×3 k-mesh:
       N       E                     dE             d eps       ncg     rms          rms(c)
DAV:   1    -0.463356606130E+03   -0.46336E+03   -0.91465E+00  3616   0.156E+01    0.377E+01
DAV:   2    -0.463016439185E+03    0.34017E+00   -0.17779E+00  4592   0.687E+00    0.171E+01
DAV:   3    -0.463014507990E+03    0.19312E-02   -0.39515E-01  4576   0.308E+00    0.958E+00
DAV:   4    -0.463016253922E+03   -0.17459E-02   -0.16006E-01  4840   0.194E+00    0.561E+00
DAV:   5    -0.463005382406E+03    0.10872E-01   -0.68202E-02  4600   0.120E+00    0.841E+00
DAV:   6    -0.463005021226E+03    0.36118E-03   -0.58351E-03  4136   0.268E-01    0.649E+00
DAV:   7    -0.463004383681E+03    0.63754E-03   -0.28851E-03  4944   0.189E-01    0.357E+00
DAV:   8    -0.463004227279E+03    0.15640E-03   -0.21550E-03  4784   0.132E-01    0.731E-01
DAV:   9    -0.463004211172E+03    0.16107E-04   -0.13296E-04  3448   0.461E-02    0.769E-01
DAV:  10    -0.463004166187E+03    0.44985E-04   -0.20570E-04  3816   0.430E-02    0.104E+00
DAV:  11    -0.463004122540E+03    0.43647E-04   -0.13955E-04  3568   0.432E-02    0.374E-01
DAV:  12    -0.463004115470E+03    0.70703E-05   -0.18446E-05  2152   0.260E-02
   1 F= -.46300412E+03 E0= -.46300412E+03  d E =-.150141E-13

The lowest states of the two searches for NbTlO3, in the potential:
group  atoms  Å³/atom  meV/atom
P1        40    15.00       0.0
Ima2      20    15.02       0.2
Ima2      20    15.02       0.2
P1        40    14.98       0.3
P1        40    15.00       0.3
Cc        60    14.98       0.5
P1        40    15.00       1.0
Cc        20    14.98       1.4
P21/c     20    14.88       8.8
P-1       60    15.97       9.6
P-1       60    15.97       9.6
P-1       20    16.12       9.9

The lowest of them:
P1; a 7.496, b 7.504, c 10.664, α 90.3, β 90.0, γ 90.1
Nb 0.869 0.392 0.245
Nb 0.369 0.359 0.253
Nb 0.613 0.611 0.505
Nb 0.649 0.113 0.494
Nb 0.393 0.899 0.751
Nb 0.893 0.851 0.748
Nb 0.113 0.139 0.994
Nb 0.149 0.637 0.003
Tl 0.888 0.886 0.245
Tl 0.383 0.863 0.257
Tl 0.135 0.127 0.500
Tl 0.609 0.085 0.026
Tl 0.266 0.421 0.725
Tl 0.759 0.321 0.776
Tl 0.635 0.623 0.998
Tl 0.111 0.660 0.477
O 0.630 0.371 0.185
O 0.634 0.874 0.439
O 0.134 0.876 0.058
O 0.130 0.378 0.313
O 0.314 0.191 0.125
O 0.445 0.189 0.374
O 0.946 0.562 0.124
O 0.814 0.559 0.373
O 0.946 0.189 0.124
O 0.817 0.187 0.372
O 0.317 0.564 0.126
O 0.446 0.561 0.374
O 0.133 0.874 0.690
O 0.127 0.377 0.937
O 0.627 0.373 0.562
O 0.633 0.877 0.808
O 0.823 0.686 0.621
O 0.945 0.686 0.874
O 0.445 0.063 0.624
O 0.324 0.066 0.877
O 0.445 0.690 0.625
O 0.318 0.681 0.871
O 0.818 0.070 0.627
O 0.945 0.060 0.874
Nb has 6 O at 1.87–2.17 Å; Tl has 3 or 6 O at 2.50–3.01 Å (and the next at 3.15).

The lowest states of the two searches for RbNbO3, in the potential:
group  atoms  Å³/atom  meV/atom
P-1       20    17.00       0.0
P-1       20    17.00       0.0
C2/c      20    17.21       5.3
P1        20    17.28       8.6
P1        20    17.28       8.6
P-1       20    16.74      12.2
P-1       20    16.74      12.3
R-3c      20    15.94      13.1
R-3       10    15.95      13.2
R-3       10    15.95      13.2
R3m        5    13.46      13.7
Pc        10    13.47      14.2

The lowest of them:
P-1; a 5.087, b 8.346, c 8.851, α 114.0, β 93.5, γ 95.2
Rb 1e 0.500 0.500 0.000
Rb 1h 0.500 0.500 0.500
Rb 2i 0.916 0.204 0.596
Nb 2i 0.000 0.784 0.857
Nb 2i 0.469 0.991 0.188
O 2i 0.156 0.438 0.227
O 2i 0.597 0.894 0.319
O 2i 0.213 0.781 0.046
O 2i 0.715 0.223 0.275
O 2i 0.798 0.874 0.701
O 2i 0.737 0.929 0.010
Rb has 6 or 8 O at 2.73–3.32 Å (and the next at 3.64); Nb has 5 O at 1.78–2.08 Å (and the next at 2.35).

The lowest states of the two searches for KRbNb2O6, in the potential:
group  atoms  Å³/atom  meV/atom
Cm        10    13.15       0.0
Cm        10    13.15       0.0
P1        30    13.15       0.3
P1        30    13.15       0.3
Cm        20    13.15       0.3
Cm        20    13.15       0.3
P1        30    13.15       0.4
Pc        20    13.15       0.5
Pc        20    13.15       0.5
Pm        30    13.16       0.5
P1        30    13.15       0.5
P1        20    13.15       0.5

The lowest of them:
Cm; a 5.716, b 5.700, c 8.073, α 90.0, β 90.3, γ 90.0
K 2a 0.499 0.500 0.509
Rb 2a 0.501 0.500 0.007
Nb 2a 0.985 0.500 0.269
Nb 2a 0.984 0.500 0.764
O 4b 0.769 0.747 0.255
O 2a 0.018 0.500 0.499
O 4b 0.768 0.747 0.746
O 2a 0.013 0.500 0.996
K has 12 O at 2.74–2.97 Å; Rb has 12 O at 2.79–2.97 Å; Nb has 6 O at 1.86–2.21 Å.

The lowest states of the two searches for KNb2TlO6, in the potential:
group  atoms  Å³/atom  meV/atom
Cm        10    13.20       0.0
Cm        10    13.20       0.0
P1        30    13.20       0.3
P1        30    13.20       0.4
P1        30    13.20       0.5
P1        20    13.20       0.6
P1        20    13.20       0.6
Pc        20    13.20       0.6
P1        30    13.20       0.7
P1        30    13.20       0.7
P1        30    13.20       0.7
Cm        30    13.20       0.8

The lowest of them:
Cm; a 5.726, b 5.704, c 8.084, α 90.0, β 90.3, γ 90.0
K 2a 0.487 0.500 0.506
Nb 2a 0.002 0.500 0.746
Nb 2a 0.004 0.500 0.252
Tl 2a 0.492 0.500 0.006
O 4b 0.217 0.748 0.758
O 2a 0.968 0.500 0.517
O 4b 0.216 0.747 0.272
O 2a 0.970 0.500 0.018
K has 12 O at 2.72–2.97 Å; Nb has 6 O at 1.86–2.21 Å; Tl has 12 O at 2.74–3.02 Å.

The lowest states of the two searches for RbNb2TlO6, in the potential:
group  atoms  Å³/atom  meV/atom
P-1       20    16.06       0.0
P-1       20    16.06       0.0
P1        20    16.81       2.9
P1        20    16.81       2.9
P1        40    16.17       3.0
P1        40    16.13       3.3
P1        20    16.33       3.6
P1        20    16.33       3.6
P1        40    16.12       3.7
P-1       40    16.04       3.7
P1        40    16.11       4.2
P-1       20    16.77       4.4

The lowest of them:
P-1; a 6.271, b 6.535, c 8.082, α 78.0, β 88.3, γ 82.5
Rb 2i 0.347 0.803 0.254
Nb 2i 0.179 0.303 0.983
Nb 2i 0.257 0.781 0.802
Tl 2i 0.229 0.277 0.443
O 2i 0.869 0.389 0.947
O 2i 0.543 0.744 0.900
O 2i 0.784 0.939 0.105
O 2i 0.686 0.102 0.415
O 2i 0.062 0.174 0.214
O 2i 0.274 0.488 0.778
Rb has 8 O at 2.73–3.16 Å (and the next at 3.51); Nb has 5 or 6 O at 1.80–2.19 Å (and the next at 2.28), not counting longer bonds; Tl has 2 O at 2.41–2.50 Å (and the next at 2.97).

The lowest states of the two searches for KNb4Tl3O12, in the potential:
group  atoms  Å³/atom  meV/atom
C2/c      40    15.62       0.0
P21       40    14.96       0.2
P21       40    14.97       1.0
P1        40    14.96       1.1
P1        40    14.96       1.5
P1        40    14.96       1.6
P1        40    14.95       1.7
P1        40    14.96       1.7
Cm        40    14.97       1.8
P1        40    14.94       1.8
P1        40    14.95       1.9
P1        40    14.97       2.2

The lowest of them:
C2/c; a 17.911, b 8.092, c 9.560, α 90.0, β 115.6, γ 90.0
K 4e 0.000 0.034 0.250
Nb 8f 0.237 0.953 0.486
Nb 8f 0.152 0.262 0.162
Tl 8f 0.381 0.254 0.409
Tl 4e 0.000 0.554 0.250
O 8f 0.227 0.269 0.854
O 8f 0.232 0.383 0.365
O 8f 0.332 0.430 0.698
O 8f 0.446 0.174 0.845
O 8f 0.338 0.962 0.458
O 8f 0.126 0.884 0.491
K has 6 O at 2.72–2.85 Å; Nb has 5 or 6 O at 1.80–2.15 Å (and the next at 2.25), not counting longer bonds; Tl has 2 or 3 O at 2.43–2.72 Å (and the next at 3.04).

The lowest states of the two searches for RbNb4Tl3O12, in the potential:
group  atoms  Å³/atom  meV/atom
C2/c      40    15.99       0.0
P1        40    15.93       3.6
P1        40    15.94       3.8
C2        40    16.02       5.4
P-1       40    15.90       5.5
P-1       40    16.16       5.9
P21       40    15.13       6.7
Cc        40    15.94       7.0
P1        60    16.18       7.8
P-1       40    16.01       7.8
P1        20    16.10       8.1
P1        60    16.12       8.2

The lowest of them:
C2/c; a 18.205, b 8.125, c 9.538, α 90.0, β 114.9, γ 90.0
Rb 4e 0.000 0.028 0.250
Nb 8f 0.237 0.952 0.485
Nb 8f 0.346 0.765 0.335
Tl 4e 0.000 0.549 0.250
Tl 8f 0.378 0.751 0.908
O 8f 0.058 0.327 0.158
O 8f 0.273 0.767 0.646
O 8f 0.370 0.383 0.004
O 8f 0.163 0.538 0.542
O 8f 0.268 0.885 0.136
O 8f 0.171 0.073 0.306
Rb has 6 O at 2.79–2.96 Å; Nb has 5 or 6 O at 1.79–2.14 Å (and the next at 2.26), not counting longer bonds; Tl has 2 or 3 O at 2.42–2.73 Å (and the next at 3.10).

The lowest states of the two searches for KRb3Nb4O12, in the potential:
group  atoms  Å³/atom  meV/atom
P-1       20    16.73       0.0
P1        40    16.72       2.9
P1        40    16.73       3.5
P1        40    16.73       3.6
P1        40    16.73       3.7
P1        40    16.73       3.7
Cm        20    13.31       3.7
P1        40    13.31       3.8
P1        20    13.31       3.8
Cm        20    13.31       3.8
Cm        40    13.31       3.9
Cc        40    13.31       4.0

The lowest of them:
P-1; a 5.066, b 8.373, c 8.878, α 115.9, β 93.3, γ 96.0
K 1h 0.500 0.500 0.500
Rb 1e 0.500 0.500 0.000
Rb 2i 0.918 0.206 0.598
Nb 2i 0.996 0.780 0.851
Nb 2i 0.468 0.993 0.188
O 2i 0.177 0.443 0.237
O 2i 0.597 0.898 0.316
O 2i 0.207 0.778 0.041
O 2i 0.718 0.232 0.281
O 2i 0.797 0.870 0.698
O 2i 0.737 0.931 0.009
K has 6 O at 2.60–2.98 Å; Rb has 6 or 8 O at 2.77–3.31 Å (and the next at 3.64); Nb has 5 O at 1.78–2.08 Å (and the next at 2.34).

The lowest states of the two searches for K2RbNb3O9, in the potential:
group  atoms  Å³/atom  meV/atom
Cm        15    13.05       0.0
Cm        15    13.05       0.0
P1        30    13.05       0.0
P1        30    13.05       0.0
P1        30    13.05       0.0
P1        30    13.05       0.3
Cm        30    13.05       0.3
P1        30    13.05       0.3
Cc        30    13.05       0.3
Cc        30    13.05       0.3
Cm        30    13.05       0.3
P1        30    13.05       0.4

The lowest of them:
Cm; a 5.703, b 5.685, c 12.080, α 90.0, β 90.3, γ 90.0
K 2a 0.487 0.500 0.670
K 2a 0.487 0.500 0.339
Rb 2a 0.485 0.500 0.005
Nb 2a 0.001 0.500 0.831
Nb 2a 0.002 0.500 0.500
Nb 2a 0.002 0.500 0.168
O 2a 0.968 0.500 0.677
O 4b 0.218 0.748 0.840
O 2a 0.969 0.500 0.345
O 4b 0.218 0.748 0.510
O 2a 0.973 0.500 0.013
O 4b 0.218 0.747 0.180
K has 12 O at 2.74–2.96 Å; Rb has 12 O at 2.79–2.96 Å; Nb has 6 O at 1.87–2.20 Å.
